# Excerpts of the DFT runs: K2AgPb3AuO6

Calculated with VASP (r²SCAN+rVV10).

The nominal charges in K2AgPb3AuO6 are K +1, Ag +1, Pb +2, Au +3 and O -2.

VASP, the last line of OSZICAR for every state that had DFT:
polymorph F3, state F3-1, 52 atoms: 1 F= -.11994702E+04 E0= -.11994702E+04  d E =-.603365E-36
    E0 / atoms = -1199.47020 / 52 = -23.06673 eV
polymorph F3, state F1-1, 13 atoms: 1 F= -.29986692E+03 E0= -.29986692E+03  d E =-.103532E-86
    E0 / atoms = -299.86692 / 13 = -23.06669 eV
polymorph F3, state F3-20, 52 atoms: 1 F= -.11994229E+04 E0= -.11994229E+04  d E =-.653454E-39
    E0 / atoms = -1199.42290 / 52 = -23.06583 eV
polymorph F3, state F1-SQS, 39 atoms: 1 F= -.89953487E+03 E0= -.89953487E+03  d E =-.625576E-14
    E0 / atoms = -899.53487 / 39 = -23.06500 eV
polymorph F3, state F3-38, 52 atoms: 1 F= -.11993798E+04 E0= -.11993798E+04  d E =-.363867E-25
    E0 / atoms = -1199.37980 / 52 = -23.06500 eV
polymorph F2, state F2-1, 26 atoms: 1 F= -.59937100E+03 E0= -.59937100E+03  d E =-.237748E-43
    E0 / atoms = -599.37100 / 26 = -23.05273 eV
polymorph F3, state F3-106, 52 atoms: 1 F= -.11986445E+04 E0= -.11986445E+04  d E =-.410575E-11
    E0 / atoms = -1198.64450 / 52 = -23.05086 eV
polymorph F2, state F2-9, 52 atoms: 1 F= -.11986438E+04 E0= -.11986438E+04  d E =-.798113E-74
    E0 / atoms = -1198.64380 / 52 = -23.05084 eV
polymorph F2, state F2-53, 52 atoms: 1 F= -.11982905E+04 E0= -.11982905E+04  d E =-.212595E-97
    E0 / atoms = -1198.29050 / 52 = -23.04405 eV
polymorph S30, state S30, 26 atoms: 1 F= -.59910159E+03 E0= -.59910159E+03  d E =-.174092E-91
    E0 / atoms = -599.10159 / 26 = -23.04237 eV
polymorph F2, state F2-95, 52 atoms: 1 F= -.11981625E+04 E0= -.11981625E+04  d E =-.590291E-65
    E0 / atoms = -1198.16250 / 52 = -23.04159 eV
polymorph S207, state S207, 26 atoms: 1 F= -.59893241E+03 E0= -.59893241E+03  d E =-.498169E-34
    E0 / atoms = -598.93241 / 26 = -23.03586 eV
The same for the competing phases that are in no reaction up to 1200 K:
OPb (a lone molecule), 2 atoms: 1 F= -.60481561E+02 E0= -.60481561E+02  d E =-.413526-135
    E0 / atoms = -60.48156 / 2 = -30.24078 eV

VASP's OSZICAR for state F3-20:
       N       E                     dE             d eps       ncg     rms          rms(c)
DAV:   1    -0.119974515034E+04   -0.11997E+04   -0.12187E+01 10352   0.203E+01    0.619E+00
DAV:   2    -0.119941501058E+04    0.33014E+00   -0.17402E+00 11696   0.102E+01    0.536E+00
DAV:   3    -0.119942445099E+04   -0.94404E-02   -0.36610E-01 12096   0.241E+00    0.376E+00
DAV:   4    -0.119943589809E+04   -0.11447E-01   -0.11888E-01 10416   0.278E+00    0.102E+00
DAV:   5    -0.119942210481E+04    0.13793E-01   -0.33790E-02 10600   0.174E+00    0.439E-01
DAV:   6    -0.119942286307E+04   -0.75826E-03   -0.13431E-02 11872   0.416E-01    0.227E-01
DAV:   7    -0.119942295493E+04   -0.91857E-04   -0.76864E-04 11024   0.106E-01    0.259E-01
DAV:   8    -0.119942297841E+04   -0.23480E-04   -0.26972E-04  9888   0.100E-01    0.150E-01
DAV:   9    -0.119942294779E+04    0.30614E-04   -0.88184E-05  7464   0.544E-02    0.784E-02
DAV:  10    -0.119942293664E+04    0.11150E-04   -0.48763E-05  6064   0.350E-02
   1 F= -.11994229E+04 E0= -.11994229E+04  d E =-.653454E-39

VASP's OUTCAR for state F3-20, positions and forces, with the atoms in the order O O O O O O O O O O O O O O O O O O O O O O O O K K K K K K K K Ag Ag Ag Ag Au Au Au Au Pb Pb Pb Pb Pb Pb Pb Pb Pb Pb Pb Pb:
 POSITION                                       TOTAL-FORCE (eV/Angst)
 -----------------------------------------------------------------------------------
      7.85752      4.57717     21.04889         0.002584      0.002079     -0.009270
      4.24380      1.95568     19.10199        -0.003538     -0.002431      0.008561
      7.80960      7.11701     22.39212         0.001162      0.005475     -0.010458
      4.85749      6.34459     17.76005        -0.004074     -0.000475      0.012048
      4.78710      5.72060     22.02442         0.000851      0.005680     -0.012202
      7.87725      7.74555     18.11868        -0.001522     -0.005675      0.007627
      3.04736      7.56868     15.30580        -0.000526      0.005912     -0.009023
      5.40902      4.94559     13.37275        -0.003135     -0.005772      0.010578
      2.42727      3.18890     16.63552         0.004565      0.001095     -0.013649
      5.39743      2.43960     11.99384        -0.004019     -0.010749      0.005608
      5.36392      1.79001     16.28479        -0.000098      0.004903     -0.013238
      2.50069      3.87725     12.37634        -0.005199     -0.007853      0.008839
      3.56158      3.77874      9.59047        -0.001708      0.013075     -0.007458
      6.01983      1.11159      7.62802        -0.000238     -0.011000      0.009511
      3.59039      6.29586     10.93205         0.007334      0.003491     -0.004185
      6.53041      5.50894      6.30259        -0.007399     -0.009085      0.007525
      6.49449      4.84899     10.56156         0.005247      0.013295     -0.006707
      3.64125      6.96041      6.67847        -0.004439     -0.012511      0.010000
      4.70099      6.83526      3.88993        -0.000498      0.013701     -0.007182
      1.17822      4.18236      1.90830         0.003272     -0.005358      0.009036
      4.18838      2.43667      5.21956         0.006935      0.010823     -0.008584
      1.19483      1.63503      0.58670        -0.007616     -0.002353      0.011822
      1.12460      0.99295      4.84188         0.003733      0.007760     -0.008886
      4.21873      3.04568      0.96316        -0.000945     -0.010116      0.008256
      6.33483      6.75482     20.08848        -0.000184      0.000086      0.003821
      3.35631      6.70977     20.05976        -0.001959      0.001665      0.003049
      6.91183      2.75721     14.30336        -0.001623      0.001090      0.002432
      3.92680      2.80083     14.31978        -0.002100     -0.001757      0.004991
      2.08814      5.89869      8.60534        -0.001862      0.001407     -0.002827
      5.06819      5.91876      8.62205        -0.001260      0.000583     -0.003505
      2.67070      2.08099      2.92742         0.002451      0.004850      0.000739
      5.65652      2.01764      2.89752        -0.001342      0.002514      0.001065
      5.94120      0.06276      0.01761         0.009650      0.004688      0.011184
      3.64335      4.76832     17.18960         0.000476     -0.000716      0.001104
      4.79230      2.44950      8.60599        -0.002871     -0.008803      0.000906
      5.91115      5.48868      2.90800         0.013057      0.011437     -0.009195
      3.07226      3.26604     20.07497        -0.000081      0.000713      0.001562
      4.22687      6.25199     14.35418        -0.000979      0.001584     -0.001718
      4.21557      0.90714     11.45479        -0.003179     -0.001058      0.002256
      5.35881      3.97316      5.76103         0.005467     -0.001165     -0.005182
      6.39514      2.91243     18.01942        -0.005056     -0.001471      0.001704
      5.71157      3.62471     22.12288         0.005001      0.006004     -0.003206
      3.36471      1.30631     17.20168        -0.001018     -0.001296     -0.000818
      7.47444      5.95478     12.33818        -0.004054      0.003301      0.002656
      6.84495      6.61934     16.38967         0.004941     -0.002393     -0.004848
      4.49984      4.36555     11.46316        -0.001239     -0.001208     -0.000968
      2.05453      2.09782      6.62224        -0.002674      0.003752     -0.006914
      1.56783      2.78762     10.59252         0.001052     -0.008278     -0.000410
      5.08029      0.50934      5.76001        -0.000070     -0.002047      0.002356
      3.24685      5.12091      0.86920        -0.005255     -0.009378     -0.004930
      2.71054      5.85681      4.89425         0.001731     -0.006086      0.006721
      6.21723      3.52962      0.04644         0.002248     -0.001926     -0.000593
 -----------------------------------------------------------------------------------
    total drift:                                0.003086     -0.002551     -0.003964
